# Compression and biaxial strain: CeTm3Ga2, polymorph F1 (part 1 of 2)

CeTm3Ga2 is treated as an alloy, with no charges.

## Compression and biaxial strain of CeTm3Ga2, polymorph F1

The elastic constants hold for small strains. These calculations go further, to see how the crystal stiffens under pressure, which of its bonds give way, and what it would cost to hold it to a substrate.

This polymorph has several orderings, and the values are for one of them: F1-1, 24 atoms in P21/m, standing for 64% of the weight at 300 K.

### The set-up

The settings and the unstrained structure are those of the elastic constants: VASP with plane waves up to 600 eV and r²SCAN+rVV10, in a cell of 24 atoms with a 9×5×3 k-mesh. In this calculation the cell at rest has no gap, so every cell's levels are filled by linear tetrahedra, whether or not its distortion opens one. There is no spin polarisation or spin–orbit coupling. The 4f electrons of Ce are frozen in the core, as in the trivalent ion, so any moment of theirs, its coupling to strain and any change of valence are left out. The polymorph's first relaxation had them in the valence. They are frozen here because, with them in the valence and a U on them, the electrons of this structure did not settle within the cycles and time allowed. The 4f electrons of Tm are frozen in the core, as in the trivalent ion, so any moment of theirs, its coupling to strain and any change of valence are left out. Normal stresses first have the finite basis's offset taken off, which the strained cells put at 0.176 GPa, with tension positive, times the unstrained volume over the cell's own. The unstrained cell keeps a stress of -0.017 -0.008 -0.028 0.000 -0.002 0.000 GPa, with tension positive and in the order xx, yy, zz, yz, xz, xy. All pressures, stresses and energies here are counted from the unstrained cell's. A relaxation starts from a guess in the open learned potential PET-OMat, as far as that stays near the start, and DFT takes it to forces under 10 meV/Å, or 20 after eight points. One that doesn't get there may end by repeating its best geometry. For each point the listings have VASP's last cycle, its energy in eV and its stress, and then the largest force. The stress is in kbar, in the order xx, yy, zz, xy, yz, zx, and is positive in compression, so a tenth of the mean of the first three is a pressure in GPa. The unstrained cell's last point was:

```
DAV:   5    -0.635164484079E+03   -0.67408E-07   -0.43133E-07  7168   0.287E-03
   1 F= -.63516448E+03 E0= -.63516448E+03  d E =0.000000E+00
  in kB      -1.59243    -1.68481    -1.48798     0.00000     0.00000     0.02029
```

### Under pressure

At each pressure the cell and the atoms relax to the least enthalpy, E + PV. The cell keeps its atoms and whatever symmetry it has, so a transition that needs a larger or less symmetric one would not show. Space groups are those found within 0.01 Å.

At a target of -0.75 GPa the points were:

```
point 1
DAV:  22    -0.634616926536E+03    0.58008E-07   -0.64191E-07  8032   0.410E-03
   1 F= -.63461693E+03 E0= -.63461693E+03  d E =0.000000E+00
  in kB     -13.95748    -6.87815   -15.27636     0.00000     0.00000    -0.05041
  largest force 1364.4 meV/Å
point 2
DAV:  13    -0.634933780492E+03    0.68708E-06   -0.13991E-06  8408   0.562E-03
   1 F= -.63493378E+03 E0= -.63493378E+03  d E =0.000000E+00
  in kB      -9.89136    -8.35329   -13.96320     0.00000     0.00000    -0.41921
  largest force 527.0 meV/Å
point 3
DAV:  27    -0.635072958258E+03   -0.90354E-06   -0.21438E-07  7320   0.267E-03
   1 F= -.63507296E+03 E0= -.63507296E+03  d E =0.000000E+00
  in kB      -9.33265    -8.53553    -8.46313     0.00000     0.00000     0.26683
  largest force 249.5 meV/Å
point 4
DAV:  11    -0.635123578754E+03   -0.91132E-06   -0.86333E-06 16440   0.722E-03
   1 F= -.63512358E+03 E0= -.63512358E+03  d E =0.000000E+00
  in kB      -9.00912    -8.48666    -7.68150     0.00000     0.00000    -0.29456
  largest force 96.5 meV/Å
point 5
DAV:  14    -0.635135620636E+03   -0.24890E-06   -0.13622E-06  8816   0.513E-03
   1 F= -.63513562E+03 E0= -.63513562E+03  d E =0.000000E+00
  in kB      -8.83552    -7.42920    -8.41166     0.00000     0.00000    -0.75045
  largest force 170.4 meV/Å
point 6
DAV:  11    -0.635140742147E+03    0.58950E-06   -0.12906E-06  9624   0.531E-03
   1 F= -.63514074E+03 E0= -.63514074E+03  d E =0.000000E+00
  in kB      -8.09527    -9.02252    -9.44285     0.00000     0.00000    -0.23643
  largest force 55.7 meV/Å
point 7
DAV:  10    -0.635142546558E+03    0.15318E-06   -0.11460E-06  8488   0.504E-03
   1 F= -.63514255E+03 E0= -.63514255E+03  d E =0.000000E+00
  in kB      -9.58643    -9.98623    -8.57226     0.00000     0.00000     0.08965
  largest force 23.3 meV/Å
point 8
DAV:  16    -0.635145389447E+03    0.16146E-06   -0.37622E-07  7688   0.328E-03
   1 F= -.63514539E+03 E0= -.63514539E+03  d E =0.000000E+00
  in kB      -9.98207    -9.46123    -9.78264     0.00000     0.00000     0.10961
  largest force 16.6 meV/Å
point 9
DAV:  16    -0.635151029370E+03    0.26854E-06   -0.55943E-07  7432   0.363E-03
   1 F= -.63515103E+03 E0= -.63515103E+03  d E =0.000000E+00
  in kB      -8.03955    -8.02565    -8.15700     0.00000     0.00000    -0.16152
  largest force 14.5 meV/Å
point 10
DAV:   7    -0.635148077510E+03   -0.85457E-06   -0.10622E-06  8984   0.453E-03
   1 F= -.63514808E+03 E0= -.63514808E+03  d E =0.000000E+00
  in kB     -10.89876   -10.83474   -10.70688     0.00000     0.00000    -0.19817
  largest force 9.9 meV/Å
point 11
DAV:  10    -0.635150016427E+03   -0.12721E-06   -0.81203E-07  7992   0.459E-03
   1 F= -.63515002E+03 E0= -.63515002E+03  d E =0.000000E+00
  in kB      -8.41239    -8.59008    -8.27132     0.00000     0.00000     0.23262
  largest force 10.9 meV/Å
point 12
DAV:   7    -0.635149872301E+03   -0.81360E-06   -0.16467E-06  9088   0.543E-03
   1 F= -.63514987E+03 E0= -.63514987E+03  d E =0.000000E+00
  in kB      -8.64414    -8.72020    -8.55702     0.00000     0.00000     0.15079
  largest force 2.9 meV/Å
```

The last point's cell, positions and forces are:

```
  volume of cell :      614.06
      direct lattice vectors                 reciprocal lattice vectors
     0.000000000 -4.851392513  0.000000000     0.000000000 -0.206126385  0.000000000
    -9.436681693 -0.000000000  0.065136924    -0.106009518 -0.000000000 -0.005804296
     0.734673424  0.000000000-13.418055962    -0.000514615 -0.000000000 -0.074554621

 POSITION                                       TOTAL-FORCE (eV/Angst)
 -----------------------------------------------------------------------------------
     -0.27368     -3.63854    -11.79019         0.000054     -0.000000     -0.000628
     -3.28660     -3.63854     -8.48086        -0.000621      0.000000     -0.000920
     -8.42832     -1.21285     -1.56273        -0.000054     -0.000000      0.000628
     -5.41541     -1.21285     -4.87206         0.000621     -0.000000      0.000920
     -5.49418     -1.21285    -11.37859         0.001429      0.000000      0.002520
     -8.03479     -1.21285     -7.90825        -0.002085      0.000000      0.000368
     -3.20782     -3.63854     -1.97433        -0.001429      0.000000     -0.002520
     -0.66722     -3.63854     -5.44467         0.002085     -0.000000     -0.000368
     -6.30923     -3.63854     -3.04633         0.000483      0.000000      0.001285
     -5.19125     -1.21285     -1.09816        -0.001018      0.000000      0.001152
     -3.51076     -3.63854    -12.25476         0.001018      0.000000     -0.001152
     -2.39278     -1.21285    -10.30659        -0.000483      0.000000     -0.001285
     -8.45973     -1.21285     -4.68193        -0.001155      0.000000     -0.000717
     -7.08160     -3.63854     -6.41327        -0.001713      0.000000     -0.001103
     -7.05195     -3.63854    -13.10071         0.001310      0.000000      0.000277
     -0.24227     -3.63854     -8.67099         0.001155      0.000000      0.000717
     -3.67473     -3.63854     -5.51143         0.000252      0.000000     -0.000643
     -1.62041     -1.21285     -6.93965         0.001713      0.000000      0.001103
     -2.52730     -1.21285     -3.59224        -0.000940      0.000000      0.000772
     -0.39333     -3.63854     -2.51854        -0.001134      0.000000      0.000451
     -8.30868     -1.21285    -10.83438         0.001134      0.000000     -0.000451
     -6.17470     -3.63854     -9.76068         0.000940      0.000000     -0.000772
     -1.65006     -1.21285     -0.25220        -0.001310      0.000000     -0.000277
     -5.02728     -1.21285     -7.84149        -0.000252     -0.000000      0.000643
 -----------------------------------------------------------------------------------
    total drift:                               -0.000000     -0.000000     -0.000000
```

At a target of 0.75 GPa the points were:

```
point 1
DAV:  19    -0.635108306371E+03   -0.39692E-06   -0.41804E-06 13488   0.558E-03
   1 F= -.63510831E+03 E0= -.63510831E+03  d E =0.000000E+00
  in kB       6.88060     9.00086     8.14078     0.00000     0.00000     0.06768
  largest force 263.8 meV/Å
point 2
DAV:  13    -0.635104006745E+03   -0.84206E-06   -0.91010E-07  8864   0.502E-03
   1 F= -.63510401E+03 E0= -.63510401E+03  d E =0.000000E+00
  in kB       5.50532     3.53560     6.67495     0.00000     0.00000    -0.63094
  largest force 371.5 meV/Å
point 3
DAV:  11    -0.635140336997E+03    0.73564E-07   -0.28367E-06 11704   0.640E-03
   1 F= -.63514034E+03 E0= -.63514034E+03  d E =0.000000E+00
  in kB       5.68624     6.50630     6.74805     0.00000     0.00000    -0.06402
  largest force 68.2 meV/Å
point 4
DAV:  12    -0.635146990221E+03   -0.29693E-06   -0.16943E-06  9904   0.605E-03
   1 F= -.63514699E+03 E0= -.63514699E+03  d E =0.000000E+00
  in kB       6.25410     5.95720     5.98420     0.00000     0.00000     0.31939
  largest force 27.9 meV/Å
point 5
DAV:  10    -0.635147723366E+03    0.30024E-06   -0.28678E-06  9192   0.106E-02
   1 F= -.63514772E+03 E0= -.63514772E+03  d E =0.000000E+00
  in kB       5.64369     5.45216     5.85181     0.00000     0.00000    -0.13273
  largest force 10.1 meV/Å
point 6
DAV:   9    -0.635146684159E+03   -0.63563E-07   -0.12773E-06  8200   0.634E-03
   1 F= -.63514668E+03 E0= -.63514668E+03  d E =0.000000E+00
  in kB       5.89228     5.76004     5.93037     0.00000     0.00000    -0.01501
  largest force 4.5 meV/Å
```

The last point's cell, positions and forces are:

```
  volume of cell :      599.46
      direct lattice vectors                 reciprocal lattice vectors
    -0.000000000 -4.820436033  0.000000000     0.000000000 -0.207450113  0.000000000
    -9.379799155  0.000000000  0.067820128    -0.106654817  0.000000000 -0.005909129
     0.734846816 -0.000000000-13.263367820    -0.000545362  0.000000000 -0.075425847

 POSITION                                       TOTAL-FORCE (eV/Angst)
 -----------------------------------------------------------------------------------
     -0.27207     -3.61533    -11.67956        -0.002338     -0.000000      0.003664
     -3.25655     -3.61533     -8.38537         0.003312     -0.000000      0.001319
     -8.37288     -1.20511     -1.51599         0.002338      0.000000     -0.003664
     -5.38840     -1.20511     -4.81017        -0.003312      0.000000     -0.001319
     -5.44713     -1.20511    -11.24489         0.001750      0.000000      0.000723
     -7.97883     -1.20511     -7.82106        -0.000492      0.000000     -0.000837
     -3.19783     -3.61533     -1.95065        -0.001750     -0.000000     -0.000723
     -0.66612     -3.61533     -5.37449         0.000492     -0.000000      0.000837
     -6.27665     -3.61533     -2.99800        -0.000655     -0.000000      0.004452
     -5.15970     -1.20511     -1.09871         0.002943     -0.000000      0.000745
     -3.48525     -3.61533    -12.09684        -0.002943     -0.000000     -0.000745
     -2.36830     -1.20511    -10.19755         0.000655      0.000000     -0.004452
     -8.41173     -1.20511     -4.61451        -0.002380     -0.000000     -0.000781
     -7.04035     -3.61533     -6.32774         0.000600     -0.000000     -0.001475
     -6.98898     -3.61533    -12.94349        -0.000454      0.000000     -0.001636
     -0.23322     -3.61533     -8.58104         0.002380     -0.000000      0.000781
     -3.65770     -3.61533     -5.43995         0.000204      0.000000     -0.001706
     -1.60460     -1.20511     -6.86781        -0.000600     -0.000000      0.001475
     -2.50375     -1.20511     -3.56295        -0.001254     -0.000000      0.000874
     -0.39647     -3.61533     -2.46460         0.000103      0.000000      0.000872
     -8.24848     -1.20511    -10.73094        -0.000103      0.000000     -0.000872
     -6.14121     -3.61533     -9.63260         0.001254      0.000000     -0.000874
     -1.65598     -1.20511     -0.25206         0.000454      0.000000      0.001636
     -4.98725     -1.20511     -7.75560        -0.000204     -0.000000      0.001706
 -----------------------------------------------------------------------------------
    total drift:                               -0.000000      0.000000      0.000000
```

At a target of 1.50 GPa the points were:

```
point 1
DAV:  31    -0.634984259012E+03    0.86065E-06   -0.33961E-07  7160   0.279E-03
   1 F= -.63498426E+03 E0= -.63498426E+03  d E =0.000000E+00
  in kB      15.36020    18.73584    17.01691     0.00000     0.00000    -0.20609
  largest force 428.1 meV/Å
point 2
DAV:  13    -0.635062651336E+03   -0.19342E-06   -0.10445E-06  8848   0.585E-03
   1 F= -.63506265E+03 E0= -.63506265E+03  d E =0.000000E+00
  in kB      13.12271    12.16278    15.18262     0.00000     0.00000    -0.71090
  largest force 321.4 meV/Å
point 3
DAV:  12    -0.635100744411E+03   -0.84186E-06   -0.99551E-06 16608   0.124E-02
   1 F= -.63510074E+03 E0= -.63510074E+03  d E =0.000000E+00
  in kB      13.16967    12.82467    12.95306     0.00000     0.00000     0.62476
  largest force 32.6 meV/Å
point 4
DAV:  15    -0.635092919803E+03   -0.11967E-06   -0.54774E-07  7896   0.470E-03
   1 F= -.63509292E+03 E0= -.63509292E+03  d E =0.000000E+00
  in kB      13.38459    13.29046    13.76929     0.00000     0.00000    -0.39356
  largest force 27.6 meV/Å
point 5
DAV:  11    -0.635096549092E+03   -0.15332E-06   -0.77517E-07  8008   0.488E-03
   1 F= -.63509655E+03 E0= -.63509655E+03  d E =0.000000E+00
  in kB      13.26255    13.28652    13.40044     0.00000     0.00000    -0.00952
  largest force 18.3 meV/Å
point 6
DAV:   8    -0.635096938475E+03   -0.93396E-06   -0.69739E-06 14440   0.994E-03
   1 F= -.63509694E+03 E0= -.63509694E+03  d E =0.000000E+00
  in kB      13.42277    13.34034    13.61072     0.00000     0.00000     0.15289
  largest force 24.4 meV/Å
point 7
DAV:   8    -0.635096755736E+03   -0.10568E-05   -0.43386E-06 13192   0.750E-03
   1 F= -.63509676E+03 E0= -.63509676E+03  d E =0.000000E+00
  in kB      13.41750    13.35984    13.55334     0.00000     0.00000     0.02220
  largest force 5.5 meV/Å
```

The last point's cell, positions and forces are:

```
  volume of cell :      592.42
      direct lattice vectors                 reciprocal lattice vectors
     0.000000000 -4.805011815  0.000000000     0.000000000 -0.208116034  0.000000000
    -9.352920521  0.000000000  0.070553001    -0.106963569 -0.000000000 -0.005977898
     0.737025151 -0.000000000-13.187719771    -0.000572245 -0.000000000 -0.075860101

 POSITION                                       TOTAL-FORCE (eV/Angst)
 -----------------------------------------------------------------------------------
     -0.26983     -3.60376    -11.62299         0.000636     -0.000000      0.005490
     -3.24014     -3.60376     -8.33957         0.000842     -0.000000      0.001547
     -8.34607     -1.20125     -1.49418        -0.000636     -0.000000     -0.005490
     -5.37576     -1.20125     -4.77759        -0.000842      0.000000     -0.001547
     -5.42292     -1.20125    -11.17733         0.001931      0.000000     -0.001016
     -7.95174     -1.20125     -7.78209         0.000684      0.000000      0.001211
     -3.19297     -3.60376     -1.93983        -0.001931     -0.000000      0.001016
     -0.66416     -3.60376     -5.33508        -0.000684      0.000000     -0.001211
     -6.26143     -3.60376     -2.97199        -0.001990     -0.000000     -0.001252
     -5.14287     -1.20125     -1.09725        -0.000690     -0.000000     -0.000056
     -3.47302     -3.60376    -12.01991         0.000690     -0.000000      0.000056
     -2.35447     -1.20125    -10.14518         0.001990     -0.000000      0.001252
     -8.38858     -1.20125     -4.57928        -0.000134     -0.000000     -0.002875
     -7.02116     -3.60376     -6.28553         0.001701     -0.000000      0.000538
     -6.95694     -3.60376    -12.86556        -0.000549     -0.000000     -0.001855
     -0.22732     -3.60376     -8.53789         0.000134      0.000000      0.002875
     -3.64960     -3.60376     -5.40651        -0.000385      0.000000      0.001636
     -1.59474     -1.20125     -6.83164        -0.001701     -0.000000     -0.000538
     -2.49158     -1.20125     -3.54922        -0.001187      0.000000      0.001451
     -0.39861     -3.60376     -2.43447        -0.001445     -0.000000     -0.001836
     -8.21728     -1.20125    -10.68270         0.001445     -0.000000      0.001836
     -6.12432     -3.60376     -9.56795         0.001187      0.000000     -0.001451
     -1.65896     -1.20125     -0.25161         0.000549      0.000000      0.001855
     -4.96630     -1.20125     -7.71066         0.000385      0.000000     -0.001636
 -----------------------------------------------------------------------------------
    total drift:                               -0.000000      0.000000      0.000000
```

At a target of 3.00 GPa the points were:

```
point 1
DAV:  19    -0.634628551464E+03    0.48603E-06   -0.13354E-06  9960   0.449E-03
   1 F= -.63462855E+03 E0= -.63462855E+03  d E =0.000000E+00
  in kB      35.74640    40.92331    37.75731     0.00000     0.00000    -0.62767
  largest force 629.1 meV/Å
point 2
DAV:  14    -0.634899381191E+03   -0.28451E-06   -0.78482E-07  8544   0.470E-03
   1 F= -.63489938E+03 E0= -.63489938E+03  d E =0.000000E+00
  in kB      25.76833    26.07825    29.12611     0.00000     0.00000    -1.13975
  largest force 214.2 meV/Å
point 3
DAV:  14    -0.634925275638E+03    0.64405E-06   -0.55025E-06 13232   0.951E-03
   1 F= -.63492528E+03 E0= -.63492528E+03  d E =0.000000E+00
  in kB      27.69465    27.67192    27.75591     0.00000     0.00000     1.33949
  largest force 49.7 meV/Å
point 4
DAV:  13    -0.634910606736E+03   -0.45583E-06   -0.56139E-06 11960   0.123E-02
   1 F= -.63491061E+03 E0= -.63491061E+03  d E =0.000000E+00
  in kB      28.23198    28.01333    28.43533     0.00000     0.00000    -0.36396
  largest force 34.4 meV/Å
point 5
DAV:   9    -0.634909287183E+03   -0.98972E-06   -0.20343E-06  9160   0.857E-03
   1 F= -.63490929E+03 E0= -.63490929E+03  d E =0.000000E+00
  in kB      28.53317    28.49242    28.61267     0.00000     0.00000    -0.18772
  largest force 16.7 meV/Å
point 6
DAV:   7    -0.634912373834E+03   -0.93256E-06   -0.11009E-05 14064   0.947E-03
   1 F= -.63491237E+03 E0= -.63491237E+03  d E =0.000000E+00
  in kB      27.53633    27.54223    27.51240     0.00000     0.00000    -0.08583
  largest force 11.8 meV/Å
point 7
DAV:  15    -0.634899100085E+03   -0.26579E-07   -0.26654E-07  7312   0.250E-03
   1 F= -.63489910E+03 E0= -.63489910E+03  d E =0.000000E+00
  in kB      29.13336    28.73187    29.33711     0.00000     0.00000     0.35603
  largest force 16.6 meV/Å
point 8
DAV:  10    -0.634906214134E+03   -0.13994E-06   -0.39560E-06 11136   0.754E-03
   1 F= -.63490621E+03 E0= -.63490621E+03  d E =0.000000E+00
  in kB      28.34549    28.16999    28.41413     0.00000     0.00000     0.06526
  largest force 3.4 meV/Å
```

The last point's cell, positions and forces are:

```
  volume of cell :      579.04
      direct lattice vectors                 reciprocal lattice vectors
     0.000000000 -4.779756972  0.000000000     0.000000000 -0.209215658  0.000000000
    -9.300760118 -0.000000000  0.075871160    -0.107567995 -0.000000000 -0.006117172
     0.741057987  0.000000000-13.031205675    -0.000626290 -0.000000000 -0.076774486

 POSITION                                       TOTAL-FORCE (eV/Angst)
 -----------------------------------------------------------------------------------
     -0.26117     -3.58482    -11.51386        -0.001495     -0.000000     -0.002796
     -3.21340     -3.58482     -8.25037         0.000800     -0.000000     -0.002521
     -8.29853     -1.19494     -1.44148         0.001495      0.000000      0.002796
     -5.34630     -1.19494     -4.70496        -0.000800      0.000000      0.002521
     -5.37473     -1.19494    -11.03054        -0.002400      0.000000      0.000678
     -7.90240     -1.19494     -7.69311         0.000603      0.000000     -0.000518
     -3.18497     -3.58482     -1.92479         0.002400     -0.000000     -0.000678
     -0.65730     -3.58482     -5.26222        -0.000603     -0.000000      0.000518
     -6.23223     -3.58482     -2.92173        -0.003068     -0.000000     -0.001484
     -5.11661     -1.19494     -1.09113        -0.001388     -0.000000     -0.001013
     -3.44309     -3.58482    -11.86420         0.001388      0.000000      0.001013
     -2.32747     -1.19494    -10.03361         0.003068      0.000000      0.001484
     -8.34210     -1.19494     -4.50655        -0.000702      0.000000      0.001739
     -6.98346     -3.58482     -6.19818        -0.000743      0.000000      0.000816
     -6.89261     -3.58482    -12.70459         0.000398     -0.000000      0.001148
     -0.21760     -3.58482     -8.44878         0.000702      0.000000     -0.001739
     -3.63052     -3.58482     -5.33771        -0.000766      0.000000     -0.000417
     -1.57625     -1.19494     -6.75716         0.000743     -0.000000     -0.000816
     -2.47014     -1.19494     -3.51909         0.001155     -0.000000     -0.001009
     -0.40419     -3.58482     -2.37637         0.000054     -0.000000      0.000193
     -8.15551     -1.19494    -10.57896        -0.000054     -0.000000     -0.000193
     -6.08957     -3.58482     -9.43624        -0.001155      0.000000      0.001009
     -1.66709     -1.19494     -0.25074        -0.000398      0.000000     -0.001148
     -4.92918     -1.19494     -7.61762         0.000766     -0.000000      0.000417
 -----------------------------------------------------------------------------------
    total drift:                               -0.000000      0.000000      0.000000
```

At a target of 4.00 GPa the points were:

```
point 1
DAV:  28    -0.634341734056E+03   -0.70828E-06   -0.15785E-07  7200   0.201E-03
   1 F= -.63434173E+03 E0= -.63434173E+03  d E =0.000000E+00
  in kB      45.12485    51.05977    47.20259     0.00000     0.00000    -1.00535
  largest force 713.4 meV/Å
point 2
DAV:  11    -0.634680608808E+03   -0.44720E-06   -0.23823E-06 12096   0.515E-03
   1 F= -.63468061E+03 E0= -.63468061E+03  d E =0.000000E+00
  in kB      37.71628    37.90847    41.46167     0.00000     0.00000    -1.39154
  largest force 220.2 meV/Å
point 3
DAV:  26    -0.634756689083E+03   -0.89637E-06   -0.17175E-07  7176   0.257E-03
   1 F= -.63475669E+03 E0= -.63475669E+03  d E =0.000000E+00
  in kB      36.92086    37.41463    37.80161     0.00000     0.00000     1.52242
  largest force 62.4 meV/Å
point 4
DAV:  10    -0.634739025221E+03   -0.74502E-06   -0.54156E-06 14024   0.104E-02
   1 F= -.63473903E+03 E0= -.63473903E+03  d E =0.000000E+00
  in kB      38.32546    38.09201    38.25431     0.00000     0.00000    -0.28826
  largest force 33.4 meV/Å
point 5
DAV:  10    -0.634734143849E+03   -0.45628E-06   -0.17606E-06  8520   0.698E-03
   1 F= -.63473414E+03 E0= -.63473414E+03  d E =0.000000E+00
  in kB      38.46273    38.42180    38.43687     0.00000     0.00000    -0.11135
  largest force 18.4 meV/Å
point 6
DAV:  10    -0.634739180447E+03    0.86671E-07   -0.10373E-06  7984   0.598E-03
   1 F= -.63473918E+03 E0= -.63473918E+03  d E =0.000000E+00
  in kB      38.31583    38.11808    38.39003     0.00000     0.00000     0.07736
  largest force 7.5 meV/Å
```

The last point's cell, positions and forces are:

```
  volume of cell :      571.47
      direct lattice vectors                 reciprocal lattice vectors
    -0.000000000 -4.764745747  0.000000000     0.000000000 -0.209874787  0.000000000
    -9.265791882 -0.000000000  0.076300534    -0.107974608  0.000000000 -0.006163027
     0.739176487  0.000000000-12.950176297    -0.000636171  0.000000000 -0.077255338

 POSITION                                       TOTAL-FORCE (eV/Angst)
 -----------------------------------------------------------------------------------
     -0.25957     -3.57356    -11.44911        -0.001139      0.000000     -0.001118
     -3.20294     -3.57356     -8.20158         0.007083      0.000000      0.002494
     -8.26705     -1.19119     -1.42477         0.001139      0.000000      0.001118
     -5.32368     -1.19119     -4.67229        -0.007083     -0.000000     -0.002494
     -5.34920     -1.19119    -10.95494         0.001201      0.000000     -0.000855
     -7.87373     -1.19119     -7.64561         0.001252      0.000000      0.001123
     -3.17741     -3.57356     -1.91893        -0.001201      0.000000      0.000855
     -0.65288     -3.57356     -5.22827        -0.001252      0.000000     -0.001123
     -6.21273     -3.57356     -2.89998         0.002543      0.000000      0.006724
     -5.10030     -1.19119     -1.08767        -0.000245     -0.000000     -0.000835
     -3.42631     -3.57356    -11.78621         0.000245     -0.000000      0.000835
     -2.31389     -1.19119     -9.97390        -0.002543      0.000000     -0.006724
     -8.31000     -1.19119     -4.47557        -0.004943      0.000000     -0.000852
     -6.95666     -3.57356     -6.15561        -0.002936     -0.000000      0.001606
     -6.85896     -3.57356    -12.62366         0.002489      0.000000      0.000534
     -0.21662     -3.57356     -8.39831         0.004943     -0.000000      0.000852
     -3.61628     -3.57356     -5.30007        -0.001979     -0.000000     -0.000922
     -1.56996     -1.19119     -6.71827         0.002936      0.000000     -0.001606
     -2.45679     -1.19119     -3.50250         0.000045     -0.000000      0.001566
     -0.40542     -3.57356     -2.35160        -0.000622      0.000000      0.000107
     -8.12119     -1.19119    -10.52228         0.000622      0.000000     -0.000107
     -6.06983     -3.57356     -9.37138        -0.000045      0.000000     -0.001566
     -1.66766     -1.19119     -0.25022        -0.002489      0.000000     -0.000534
     -4.91034     -1.19119     -7.57380         0.001979     -0.000000      0.000922
 -----------------------------------------------------------------------------------
    total drift:                               -0.000000      0.000000      0.000000
```
